# A comparison of methods: YMnCNO3 (part 2 of 2)

The nominal charges in YMnCNO3 are Y +3, Mn +2, C +4, N -3 and O -2.

VASP's OUTCAR for polymorph F1, relaxed in r2SCAN+D3(BJ)
  FREE ENERGIE OF THE ION-ELECTRON SYSTEM (eV)
  ---------------------------------------------------
  free  energy   TOTEN  =      -177.61921793 eV
  energy  without entropy=     -177.61921793  energy(sigma->0) =     -177.61921793
 Edisp (eV)   -1.18574
  in kB      -4.99711    -4.95349    -4.88527    -0.03633    -0.19418    -0.10029
  external pressure =       -4.95 kB  Pullay stress =        0.00 kB
 VOLUME and BASIS-vectors are now :
 -----------------------------------------------------------------------------
  energy-cutoff  :      600.00
  volume of cell :      171.43
      direct lattice vectors                 reciprocal lattice vectors
     3.524838209  0.000900319  0.003124542     0.283749834 -0.072900963 -0.034124487
     1.742411365  6.778470639  0.007381698     0.000009798  0.147581730 -0.053577860
     1.532941640  2.606159567  7.179020557    -0.000123507 -0.000120019  0.139364710
  length of vectors
     3.524839709  6.998836765  7.789756987     0.294945757  0.157006223  0.139364817

VASP's OUTCAR for polymorph F1, relaxed in r2SCAN+D4
  FREE ENERGIE OF THE ION-ELECTRON SYSTEM (eV)
  ---------------------------------------------------
  free  energy   TOTEN  =      -177.54668530 eV
  energy  without entropy=     -177.54668530  energy(sigma->0) =     -177.54668530
  Edisp (eV):   -1.11182
  in kB      -4.95528    -4.95137    -4.65640     0.02010     0.01607    -0.00197
  external pressure =       -4.85 kB  Pullay stress =        0.00 kB
 VOLUME and BASIS-vectors are now :
 -----------------------------------------------------------------------------
  energy-cutoff  :      600.00
  volume of cell :      171.63
      direct lattice vectors                 reciprocal lattice vectors
     3.526842645  0.000906329  0.001540029     0.283573320 -0.072887405 -0.034038029
     1.743412776  6.781758724  0.002366529    -0.000014547  0.147476777 -0.053478827
     1.530585497  2.602936859  7.177615840    -0.000060839 -0.000032986  0.139346964
  length of vectors
     3.526843098  7.002267140  7.786921176     0.294762598  0.156873787  0.139346982

VASP's OUTCAR for polymorph F1, relaxed in r2SCAN+rVV10
  FREE ENERGIE OF THE ION-ELECTRON SYSTEM (eV)
  ---------------------------------------------------
  free  energy   TOTEN  =      -173.55638306 eV
  energy  without entropy=     -173.55638306  energy(sigma->0) =     -173.55638306
  in kB      -5.87289    -5.82598    -5.74912    -0.01988     0.03716     0.04438
  external pressure =       -5.82 kB  Pullay stress =        0.00 kB
 VOLUME and BASIS-vectors are now :
 -----------------------------------------------------------------------------
  energy-cutoff  :      600.00
  volume of cell :      171.17
      direct lattice vectors                 reciprocal lattice vectors
     3.522207509  0.001377788 -0.002512366     0.283917005 -0.072817835 -0.034119395
     1.736730752  6.772759974 -0.002647361    -0.000095902  0.147653983 -0.053475682
     1.528873890  2.599391311  7.174548272     0.000099386  0.000028984  0.139349918
  length of vectors
     3.522208675  6.991889471  7.782572420     0.295085472  0.157039347  0.139349956

VASP's OUTCAR for MnO, relaxed in r2SCAN+D3(BJ)
  FREE ENERGIE OF THE ION-ELECTRON SYSTEM (eV)
  ---------------------------------------------------
  free  energy   TOTEN  =       -26.42978811 eV
  energy  without entropy=      -26.42966163  energy(sigma->0) =      -26.42972487
 Edisp (eV)   -0.29079
  in kB      26.41528    26.41528    26.41528     0.00000    -0.00000     0.00000
  external pressure =       26.42 kB  Pullay stress =        0.00 kB
 VOLUME and BASIS-vectors are now :
 -----------------------------------------------------------------------------
  energy-cutoff  :      600.00
  volume of cell :       22.06
      direct lattice vectors                 reciprocal lattice vectors
     0.000000000  2.226115000  2.226115000    -0.224606545  0.224606545  0.224606545
     2.226115000  0.000000000  2.226115000     0.224606545 -0.224606545  0.224606545
     2.226115000  2.226115000  0.000000000     0.224606545  0.224606545 -0.224606545
  length of vectors
     3.148202024  3.148202024  3.148202024     0.389029948  0.389029948  0.389029948

VASP's OUTCAR for MnO, relaxed in r2SCAN+D4
  FREE ENERGIE OF THE ION-ELECTRON SYSTEM (eV)
  ---------------------------------------------------
  free  energy   TOTEN  =       -26.37803043 eV
  energy  without entropy=      -26.37784238  energy(sigma->0) =      -26.37793641
  Edisp (eV):   -0.23934
  in kB     -17.63517   -17.63517   -17.63517     0.00000    -0.00000    -0.00000
  external pressure =      -17.64 kB  Pullay stress =        0.00 kB
 VOLUME and BASIS-vectors are now :
 -----------------------------------------------------------------------------
  energy-cutoff  :      600.00
  volume of cell :       21.91
      direct lattice vectors                 reciprocal lattice vectors
    -0.000000000  2.220874339  2.220874339    -0.225136556  0.225136556  0.225136556
     2.220874339  0.000000000  2.220874339     0.225136556 -0.225136556  0.225136556
     2.220874339  2.220874339  0.000000000     0.225136556  0.225136556 -0.225136556
  length of vectors
     3.140790610  3.140790610  3.140790610     0.389947954  0.389947954  0.389947954

VASP's OUTCAR for MnO, relaxed in r2SCAN+rVV10
  FREE ENERGIE OF THE ION-ELECTRON SYSTEM (eV)
  ---------------------------------------------------
  free  energy   TOTEN  =       -25.56295477 eV
  energy  without entropy=      -25.56267404  energy(sigma->0) =      -25.56281441
  in kB     -16.41671   -16.41671   -16.41671     0.00000    -0.00000    -0.00000
  external pressure =      -16.42 kB  Pullay stress =        0.00 kB
 VOLUME and BASIS-vectors are now :
 -----------------------------------------------------------------------------
  energy-cutoff  :      600.00
  volume of cell :       21.84
      direct lattice vectors                 reciprocal lattice vectors
    -0.000000000  2.218501710  2.218501710    -0.225377334  0.225377334  0.225377334
     2.218501710 -0.000000000  2.218501710     0.225377334 -0.225377334  0.225377334
     2.218501710  2.218501710 -0.000000000     0.225377334  0.225377334 -0.225377334
  length of vectors
     3.137435207  3.137435207  3.137435207     0.390364993  0.390364993  0.390364993

VASP's OUTCAR for Y2O3, relaxed in r2SCAN+D3(BJ)
  FREE ENERGIE OF THE ION-ELECTRON SYSTEM (eV)
  ---------------------------------------------------
  free  energy   TOTEN  =      -628.74225213 eV
  energy  without entropy=     -628.74225213  energy(sigma->0) =     -628.74225213
 Edisp (eV)   -4.25520
  in kB      -0.93814    -0.93814    -0.93814    -0.00000    -0.00000    -0.00000
  external pressure =       -0.94 kB  Pullay stress =        0.00 kB
 VOLUME and BASIS-vectors are now :
 -----------------------------------------------------------------------------
  energy-cutoff  :      600.00
  volume of cell :      593.05
      direct lattice vectors                 reciprocal lattice vectors
    -5.292710153  5.292710153  5.292710153    -0.000000000  0.094469560  0.094469560
     5.292710153 -5.292710153  5.292710153     0.094469560 -0.000000000  0.094469560
     5.292710153  5.292710153 -5.292710153     0.094469560  0.094469560 -0.000000000
  length of vectors
     9.167242895  9.167242895  9.167242895     0.133600133  0.133600133  0.133600133

VASP's OUTCAR for Y2O3, relaxed in r2SCAN+D4
  FREE ENERGIE OF THE ION-ELECTRON SYSTEM (eV)
  ---------------------------------------------------
  free  energy   TOTEN  =      -627.66848933 eV
  energy  without entropy=     -627.66848933  energy(sigma->0) =     -627.66848933
  Edisp (eV):   -3.17588
  in kB      -0.66114    -0.66114    -0.66114    -0.00000    -0.00000    -0.00000
  external pressure =       -0.66 kB  Pullay stress =        0.00 kB
 VOLUME and BASIS-vectors are now :
 -----------------------------------------------------------------------------
  energy-cutoff  :      600.00
  volume of cell :      593.85
      direct lattice vectors                 reciprocal lattice vectors
    -5.295090000  5.295090000  5.295090000    -0.000000000  0.094427101  0.094427101
     5.295090000 -5.295090000  5.295090000     0.094427101 -0.000000000  0.094427101
     5.295090000  5.295090000 -5.295090000     0.094427101  0.094427101 -0.000000000
  length of vectors
     9.171364911  9.171364911  9.171364911     0.133540087  0.133540087  0.133540087

VASP's OUTCAR for Y2O3, relaxed in r2SCAN+rVV10
  FREE ENERGIE OF THE ION-ELECTRON SYSTEM (eV)
  ---------------------------------------------------
  free  energy   TOTEN  =      -616.45577845 eV
  energy  without entropy=     -616.45577845  energy(sigma->0) =     -616.45577845
  in kB      -1.46145    -1.46145    -1.46145    -0.00000     0.00000    -0.00000
  external pressure =       -1.46 kB  Pullay stress =        0.00 kB
 VOLUME and BASIS-vectors are now :
 -----------------------------------------------------------------------------
  energy-cutoff  :      600.00
  volume of cell :      593.85
      direct lattice vectors                 reciprocal lattice vectors
    -5.295090453  5.295090453  5.295090453    -0.000000000  0.094427093  0.094427093
     5.295090453 -5.295090453  5.295090453     0.094427093  0.000000000  0.094427093
     5.295090453  5.295090453 -5.295090453     0.094427093  0.094427093  0.000000000
  length of vectors
     9.171365696  9.171365696  9.171365696     0.133540076  0.133540076  0.133540076

VASP's OUTCAR for Y2CO5, relaxed in r2SCAN+D3(BJ)
  FREE ENERGIE OF THE ION-ELECTRON SYSTEM (eV)
  ---------------------------------------------------
  free  energy   TOTEN  =      -636.50249641 eV
  energy  without entropy=     -636.50249641  energy(sigma->0) =     -636.50249641
 Edisp (eV)   -4.11927
  in kB      -1.68386    -1.78634    -1.63820    -0.00000    -0.00000     0.05285
  external pressure =       -1.70 kB  Pullay stress =        0.00 kB
 VOLUME and BASIS-vectors are now :
 -----------------------------------------------------------------------------
  energy-cutoff  :      600.00
  volume of cell :      576.82
      direct lattice vectors                 reciprocal lattice vectors
     5.759491778 -3.327725985  0.001794780     0.086806242 -0.150252756  0.022376226
     5.759491778  3.327725985  0.001794780     0.086826951  0.150252756 -0.044077726
     1.880845345  3.327725985 15.048600060    -0.000020708 -0.000000000  0.066453952
  length of vectors
     6.651729775  6.651729775 15.526483929     0.174962596  0.179046519  0.066453955

VASP's OUTCAR for Y2CO5, relaxed in r2SCAN+D4
  FREE ENERGIE OF THE ION-ELECTRON SYSTEM (eV)
  ---------------------------------------------------
  free  energy   TOTEN  =      -635.83310378 eV
  energy  without entropy=     -635.83310378  energy(sigma->0) =     -635.83310378
  Edisp (eV):   -3.43883
  in kB      -1.68857    -1.79766    -1.69405    -0.00000    -0.00000     0.04060
  external pressure =       -1.73 kB  Pullay stress =        0.00 kB
 VOLUME and BASIS-vectors are now :
 -----------------------------------------------------------------------------
  energy-cutoff  :      600.00
  volume of cell :      578.74
      direct lattice vectors                 reciprocal lattice vectors
     5.763665719 -3.330616637  0.001476266     0.086744624 -0.150122351  0.022342523
     5.763665719  3.330616637  0.001476266     0.086761616  0.150122351 -0.043997044
     1.881372255  3.330616637 15.074442122    -0.000016992 -0.000000000  0.066339567
  length of vectors
     6.656789908  6.656789908 15.552214442     0.174815727  0.178885545  0.066339569

VASP's OUTCAR for Y2CO5, relaxed in r2SCAN+rVV10
  FREE ENERGIE OF THE ION-ELECTRON SYSTEM (eV)
  ---------------------------------------------------
  free  energy   TOTEN  =      -623.84383249 eV
  energy  without entropy=     -623.84383249  energy(sigma->0) =     -623.84383249
  in kB      -1.73407    -1.68303    -1.55356    -0.00000    -0.00000    -0.00948
  external pressure =       -1.66 kB  Pullay stress =        0.00 kB
 VOLUME and BASIS-vectors are now :
 -----------------------------------------------------------------------------
  energy-cutoff  :      600.00
  volume of cell :      576.55
      direct lattice vectors                 reciprocal lattice vectors
     5.757925532 -3.325729989 -0.000105535     0.086836023 -0.150342933 -0.044034680
     5.757925532  3.325729989 -0.000105535     0.086837240  0.150342933  0.022392759
     1.875920083 -3.325729989 15.053985587     0.000001218 -0.000000000  0.066427439
  length of vectors
     6.649374888  6.649374888 15.530680545     0.179116011  0.175057532  0.066427439

VASP's OUTCAR for C, relaxed in r2SCAN+D3(BJ)
  FREE ENERGIE OF THE ION-ELECTRON SYSTEM (eV)
  ---------------------------------------------------
  free  energy   TOTEN  =       -40.16300917 eV
  energy  without entropy=      -40.16201702  energy(sigma->0) =      -40.16251310
 Edisp (eV)   -0.30519
  in kB      -1.27167    -1.27167    -2.86294     0.00000    -0.00000     0.00000
  external pressure =       -1.80 kB  Pullay stress =        0.00 kB
 VOLUME and BASIS-vectors are now :
 -----------------------------------------------------------------------------
  energy-cutoff  :      600.00
  volume of cell :       35.02
      direct lattice vectors                 reciprocal lattice vectors
     2.454851213  0.000000000  0.000000000     0.407356664  0.235187479 -0.000000000
    -1.227425607  2.125963513  0.000000000     0.000000000  0.470374959  0.000000000
     0.000000000  0.000000000  6.710036221     0.000000000 -0.000000000  0.149030492
  length of vectors
     2.454851213  2.454851213  6.710036221     0.470374959  0.470374959  0.149030492

VASP's OUTCAR for C, relaxed in r2SCAN+D4
  FREE ENERGIE OF THE ION-ELECTRON SYSTEM (eV)
  ---------------------------------------------------
  free  energy   TOTEN  =       -40.16352531 eV
  energy  without entropy=      -40.16253267  energy(sigma->0) =      -40.16302899
  Edisp (eV):   -0.30585
  in kB      -1.71106    -1.71106    -2.06379     0.00000     0.00000    -0.00000
  external pressure =       -1.83 kB  Pullay stress =        0.00 kB
 VOLUME and BASIS-vectors are now :
 -----------------------------------------------------------------------------
  energy-cutoff  :      600.00
  volume of cell :       34.98
      direct lattice vectors                 reciprocal lattice vectors
     2.452647354  0.000000000  0.000000000     0.407722700  0.235398810 -0.000000000
    -1.226323677  2.124054915  0.000000000     0.000000000  0.470797621  0.000000000
     0.000000000  0.000000000  6.714583993     0.000000000 -0.000000000  0.148929554
  length of vectors
     2.452647354  2.452647354  6.714583993     0.470797621  0.470797621  0.148929554

VASP's OUTCAR for C, relaxed in r2SCAN+rVV10
  FREE ENERGIE OF THE ION-ELECTRON SYSTEM (eV)
  ---------------------------------------------------
  free  energy   TOTEN  =       -39.49923069 eV
  energy  without entropy=      -39.49824100  energy(sigma->0) =      -39.49873584
  in kB      -2.98334    -2.98334    -6.24283     0.00000     0.00000    -0.00000
  external pressure =       -4.07 kB  Pullay stress =        0.00 kB
 VOLUME and BASIS-vectors are now :
 -----------------------------------------------------------------------------
  energy-cutoff  :      600.00
  volume of cell :       34.96
      direct lattice vectors                 reciprocal lattice vectors
     2.455042481 -0.000000000  0.000000000     0.407324927  0.235169156 -0.000000000
    -1.227521241  2.126129156  0.000000000     0.000000000  0.470338313 -0.000000000
     0.000000000  0.000000000  6.697351603    -0.000000000 -0.000000000  0.149312752
  length of vectors
     2.455042481  2.455042481  6.697351603     0.470338313  0.470338313  0.149312752

VASP's OUTCAR for N, relaxed in r2SCAN+D3(BJ)
  FREE ENERGIE OF THE ION-ELECTRON SYSTEM (eV)
  ---------------------------------------------------
  free  energy   TOTEN  =       -73.94646162 eV
  energy  without entropy=      -73.94646162  energy(sigma->0) =      -73.94646162
 Edisp (eV)   -0.24947
  in kB      -2.10028    -2.10028    -2.10028     0.00000    -0.00000    -0.00000
  external pressure =       -2.10 kB  Pullay stress =        0.00 kB
 VOLUME and BASIS-vectors are now :
 -----------------------------------------------------------------------------
  energy-cutoff  :      600.00
  volume of cell :      171.14
      direct lattice vectors                 reciprocal lattice vectors
     5.551994459 -0.000000000  0.000000000     0.180115454  0.000000000  0.000000000
     0.000000000  5.551994459  0.000000000     0.000000000  0.180115454 -0.000000000
     0.000000000  0.000000000  5.551994459    -0.000000000  0.000000000  0.180115454
  length of vectors
     5.551994459  5.551994459  5.551994459     0.180115454  0.180115454  0.180115454

VASP's OUTCAR for N, relaxed in r2SCAN+D4
  FREE ENERGIE OF THE ION-ELECTRON SYSTEM (eV)
  ---------------------------------------------------
  free  energy   TOTEN  =       -73.90197630 eV
  energy  without entropy=      -73.90197630  energy(sigma->0) =      -73.90197630
  Edisp (eV):   -0.19873
  in kB      -2.10235    -2.10235    -2.10235    -0.00000     0.00000     0.00000
  external pressure =       -2.10 kB  Pullay stress =        0.00 kB
 VOLUME and BASIS-vectors are now :
 -----------------------------------------------------------------------------
  energy-cutoff  :      600.00
  volume of cell :      175.17
      direct lattice vectors                 reciprocal lattice vectors
     5.595238890 -0.000000000  0.000000000     0.178723379  0.000000000  0.000000000
     0.000000000  5.595238890  0.000000000     0.000000000  0.178723379 -0.000000000
     0.000000000  0.000000000  5.595238890    -0.000000000  0.000000000  0.178723379
  length of vectors
     5.595238890  5.595238890  5.595238890     0.178723379  0.178723379  0.178723379

VASP's OUTCAR for N, relaxed in r2SCAN+rVV10
  FREE ENERGIE OF THE ION-ELECTRON SYSTEM (eV)
  ---------------------------------------------------
  free  energy   TOTEN  =       -72.20102325 eV
  energy  without entropy=      -72.20102325  energy(sigma->0) =      -72.20102325
  in kB      -2.53168    -2.53168    -2.53168     0.00000     0.00000     0.00000
  external pressure =       -2.53 kB  Pullay stress =        0.00 kB
 VOLUME and BASIS-vectors are now :
 -----------------------------------------------------------------------------
  energy-cutoff  :      600.00
  volume of cell :      164.45
      direct lattice vectors                 reciprocal lattice vectors
     5.478679283  0.000000000  0.000000000     0.182525742  0.000000000  0.000000000
     0.000000000  5.478679283  0.000000000     0.000000000  0.182525742  0.000000000
     0.000000000  0.000000000  5.478679283     0.000000000  0.000000000  0.182525742
  length of vectors
     5.478679283  5.478679283  5.478679283     0.182525742  0.182525742  0.182525742

VASP's OUTCAR for N2 gas, relaxed in r2SCAN+D3(BJ)
  FREE ENERGIE OF THE ION-ELECTRON SYSTEM (eV)
  ---------------------------------------------------
  free  energy   TOTEN  =       -18.40192709 eV
  energy  without entropy=      -18.40192709  energy(sigma->0) =      -18.40192709
 Edisp (eV)   -0.00288
  in kB      -0.05950    -0.05936    -0.06456    -0.00127    -0.00200    -0.00215
  external pressure =       -0.06 kB  Pullay stress =        0.00 kB
 VOLUME and BASIS-vectors are now :
 -----------------------------------------------------------------------------
  energy-cutoff  :      600.00
  volume of cell :     1698.20
      direct lattice vectors                 reciprocal lattice vectors
    11.613060000 -0.000000000 -0.000000000     0.086109949 -0.000000000 -0.000000000
     0.000000000 11.961520000  0.000000000     0.000000000  0.083601415 -0.000000000
     0.000000000  0.000000000 12.225180000     0.000000000 -0.000000000  0.081798387
  length of vectors
    11.613060000 11.961520000 12.225180000     0.086109949  0.083601415  0.081798387

VASP's OUTCAR for N2 gas, relaxed in r2SCAN+D4
  FREE ENERGIE OF THE ION-ELECTRON SYSTEM (eV)
  ---------------------------------------------------
  free  energy   TOTEN  =       -18.40133878 eV
  energy  without entropy=      -18.40133878  energy(sigma->0) =      -18.40133878
  Edisp (eV):   -0.00229
  in kB      -0.05949    -0.05935    -0.06455    -0.00126    -0.00199    -0.00214
  external pressure =       -0.06 kB  Pullay stress =        0.00 kB
 VOLUME and BASIS-vectors are now :
 -----------------------------------------------------------------------------
  energy-cutoff  :      600.00
  volume of cell :     1698.20
      direct lattice vectors                 reciprocal lattice vectors
    11.613060000 -0.000000000 -0.000000000     0.086109949 -0.000000000 -0.000000000
     0.000000000 11.961520000  0.000000000     0.000000000  0.083601415 -0.000000000
     0.000000000  0.000000000 12.225180000     0.000000000 -0.000000000  0.081798387
  length of vectors
    11.613060000 11.961520000 12.225180000     0.086109949  0.083601415  0.081798387

VASP's OUTCAR for N2 gas, relaxed in r2SCAN+rVV10
  FREE ENERGIE OF THE ION-ELECTRON SYSTEM (eV)
  ---------------------------------------------------
  free  energy   TOTEN  =       -17.95789464 eV
  energy  without entropy=      -17.95789464  energy(sigma->0) =      -17.95789464
  in kB      -0.06270    -0.06341    -0.06802    -0.00662    -0.00754    -0.00724
  external pressure =       -0.06 kB  Pullay stress =        0.00 kB
 VOLUME and BASIS-vectors are now :
 -----------------------------------------------------------------------------
  energy-cutoff  :      600.00
  volume of cell :     1698.20
      direct lattice vectors                 reciprocal lattice vectors
    11.613060000 -0.000000000 -0.000000000     0.086109949 -0.000000000 -0.000000000
     0.000000000 11.961520000  0.000000000     0.000000000  0.083601415 -0.000000000
     0.000000000  0.000000000 12.225180000     0.000000000 -0.000000000  0.081798387
  length of vectors
    11.613060000 11.961520000 12.225180000     0.086109949  0.083601415  0.081798387

VASP's OUTCAR for CO2 gas, relaxed in r2SCAN+D3(BJ)
  FREE ENERGIE OF THE ION-ELECTRON SYSTEM (eV)
  ---------------------------------------------------
  free  energy   TOTEN  =       -25.89230180 eV
  energy  without entropy=      -25.89230180  energy(sigma->0) =      -25.89230180
 Edisp (eV)   -0.00626
  in kB      -0.06555    -0.06288    -0.05888     0.00352     0.00309     0.00356
  external pressure =       -0.06 kB  Pullay stress =        0.00 kB
 VOLUME and BASIS-vectors are now :
 -----------------------------------------------------------------------------
  energy-cutoff  :      600.00
  volume of cell :     2018.07
      direct lattice vectors                 reciprocal lattice vectors
    12.363640000  0.000000000  0.000000000     0.080882329 -0.000000000 -0.000000000
     0.000000000 12.644200000 -0.000000000     0.000000000  0.079087645 -0.000000000
     0.000000000  0.000000000 12.909160000     0.000000000  0.000000000  0.077464374
  length of vectors
    12.363640000 12.644200000 12.909160000     0.080882329  0.079087645  0.077464374

VASP's OUTCAR for CO2 gas, relaxed in r2SCAN+D4
  FREE ENERGIE OF THE ION-ELECTRON SYSTEM (eV)
  ---------------------------------------------------
  free  energy   TOTEN  =       -25.89220628 eV
  energy  without entropy=      -25.89220628  energy(sigma->0) =      -25.89220628
  Edisp (eV):   -0.00617
  in kB      -0.06559    -0.06294    -0.05893     0.00353     0.00309     0.00355
  external pressure =       -0.06 kB  Pullay stress =        0.00 kB
 VOLUME and BASIS-vectors are now :
 -----------------------------------------------------------------------------
  energy-cutoff  :      600.00
  volume of cell :     2018.07
      direct lattice vectors                 reciprocal lattice vectors
    12.363640000  0.000000000  0.000000000     0.080882329 -0.000000000 -0.000000000
     0.000000000 12.644200000 -0.000000000     0.000000000  0.079087645 -0.000000000
     0.000000000  0.000000000 12.909160000    -0.000000000  0.000000000  0.077464374
  length of vectors
    12.363640000 12.644200000 12.909160000     0.080882329  0.079087645  0.077464374

VASP's OUTCAR for CO2 gas, relaxed in r2SCAN+rVV10
  FREE ENERGIE OF THE ION-ELECTRON SYSTEM (eV)
  ---------------------------------------------------
  free  energy   TOTEN  =       -25.18966587 eV
  energy  without entropy=      -25.18966587  energy(sigma->0) =      -25.18966587
  in kB      -0.05642    -0.05413    -0.05063     0.01201     0.01147     0.01187
  external pressure =       -0.05 kB  Pullay stress =        0.00 kB
 VOLUME and BASIS-vectors are now :
 -----------------------------------------------------------------------------
  energy-cutoff  :      600.00
  volume of cell :     2018.07
      direct lattice vectors                 reciprocal lattice vectors
    12.363640000  0.000000000  0.000000000     0.080882329 -0.000000000 -0.000000000
     0.000000000 12.644200000 -0.000000000    -0.000000000  0.079087645  0.000000000
     0.000000000 -0.000000000 12.909160000    -0.000000000  0.000000000  0.077464374
  length of vectors
    12.363640000 12.644200000 12.909160000     0.080882329  0.079087645  0.077464374
